# The removal of an element for F1-1: LiScAlPbBr9

Its self-consistent runs, the preliminary ones and those for corrections included. Energies and band edges depend on the cutoff and k-points, and different programs and functionals share no zero
| Program | Functional | Cutoff (eV) | Cell | Å³/atom | k-points | Energy (eV) | Pressure (GPa) | Largest force (eV/Å) |
| --- | --- | --- | --- | --- | --- | --- | --- | --- |
| VASP | r2scan+rvv10 (spin) | 500 | Pb2Sc2Al2Br18 | 35.587 | 5 | −417.10224 |  | 0.5020 |
| VASP | r2scan+rvv10 (spin) | 600 | Pb2Sc2Al2Br18 | 32.362 | 16 | −417.40518 | 0.002 | 0.0041 |
| VASP | r2scan+rvv10 (spin) | 500 | Pb2Sc2Al2Br18 | 33.596 | 5 | −417.00655 |  | 0.5954 |
| VASP | r2scan+rvv10 (spin) | 600 | Pb2Sc2Al2Br18 | 32.104 | 7 | −417.34552 | −0.017 | 0.0227 |
| VASP | r2scan+rvv10 (spin) | 600 | Pb2Sc2Al2Br18 | 32.130 | 18 | −417.33718 | 0.006 | 0.0030 |
| VASP | r2scan+rvv10 | 500 | Pb2Sc2Al2Br18 | 32.362 | 13 | −417.20446 |  | 0.2965 |
| VASP | r2scan+rvv10 (spin) | 500 | Pb2Sc2Al2Br18 | 32.362 | 13 | −417.37741 |  | 0.0089 |
| VASP | r2scan+rvv10 (spin) | 500 | Pb2Sc2Al2Br18 | 32.362 | 13 | −417.20445 |  | 0.3002 |
| VASP | r2scan+rvv10 (spin) | 600 | Pb2Sc2Al2Br18 | 32.362 | 31 | −417.41117 | 0.001 | 0.0066 |
| VASP | r2scan+rvv10 | 600 | Pb2Sc2Al2Br18 | 31.977 | 18 | −417.45400 | −0.007 | 0.0160 |
| VASP | r2scan+rvv10 | 600 | Pb2Sc2Al2Br18 | 31.962 | 18 | −417.45411 | −0.002 | 0.0030 |
| VASP | r2scan+rvv10 | 600 | Pb2Sc2Al2Br18 | 31.965 | 32 | −417.45390 | −0.000 | 0.0019 |
| VASP | r2scan+rvv10 (spin) | 500 | Pb2Sc2Al2Br18 | 31.965 | 13 | −417.42297 |  | 0.0114 |
| VASP | r2scan+rvv10 (spin) | 500 | Pb2Sc2Al2Br18 | 31.965 | 13 | −417.42252 |  | 0.0083 |
| VASP | r2scan+rvv10 | 500 | Pb2Sc2Al2Br18 | 32.130 | 13 | −417.28497 |  | 0.0657 |
| VASP | r2scan+rvv10 (spin) | 500 | Pb2Sc2Al2Br18 | 32.130 | 13 | −417.30650 |  | 0.0131 |
| VASP | r2scan+rvv10 (spin) | 600 | Pb2Sc2Al2Br18 | 32.132 | 32 | −417.33869 | −0.002 | 0.0016 |
| VASP | r2scan+rvv10 | 600 | Pb2Sc2Al2Br18 | 32.067 | 18 | −417.32068 | −0.000 | 0.0029 |
| VASP | r2scan+rvv10 | 600 | Pb2Sc2Al2Br18 | 32.067 | 32 | −417.31903 | −0.000 | 0.0025 |
| VASP | r2scan+rvv10 (spin) | 500 | Pb4Br8 | 31.817 | 8 | −339.42451 |  | 0.0451 |
| VASP | r2scan+rvv10 | 600 | Pb4Br8 | 30.312 | 6 | −339.47095 | 0.033 | 0.0109 |
| VASP | r2scan+rvv10 | 600 | Pb4Br8 | 30.312 | 18 | −339.50761 | −0.004 | 0.0193 |
| VASP | r2scan+rvv10 (spin) | 500 | Sc2Br6 | 32.650 | 5 | −121.11673 |  | 0.0426 |
| VASP | r2scan+rvv10 | 600 | Sc2Br6 | 30.027 | 4 | −121.20577 | −0.030 | 0.0059 |
| VASP | r2scan+rvv10 | 600 | Sc2Br6 | 30.029 | 4 | −121.20600 | −0.002 | 0.0016 |
| VASP | r2scan+rvv10 | 600 | Sc2Br6 | 30.029 | 18 | −121.20633 | −0.000 | 0.0005 |
| VASP | r2scan+rvv10 (spin) | 500 | Al4Pb2Br16 | 36.984 | 5 | −373.49485 |  | 0.1596 |
| VASP | r2scan+rvv10 | 600 | Al4Pb2Br16 | 34.192 | 4 | −373.65319 | 0.011 | 0.0160 |
| VASP | r2scan+rvv10 | 600 | Al4Pb2Br16 | 34.192 | 14 | −373.65823 | 0.014 | 0.0168 |
| VASP | r2scan+rvv10 | 600 | Pb2Sc2Al2Br18 | 31.965 | 32 | −417.45391 | 0.008 | 0.0029 |
